# A search for the first reaction for F3-15: ZnFeNiI6

Its self-consistent runs, the preliminary ones and those for corrections included. Energies and band edges depend on the cutoff and k-points, and different programs and functionals share no zero
| Program | Functional | Cutoff (eV) | Cell | Å³/atom | k-points | Energy (eV) | Pressure (GPa) | Largest force (eV/Å) |
| --- | --- | --- | --- | --- | --- | --- | --- | --- |
| VASP | r2scan+rvv10 (spin) | 500 | Fe2I4 | 43.465 | 6 | −129.61739 |  | 0.1242 |
| VASP | r2scan+rvv10 (spin) | 600 | Fe2I4 | 36.741 | 6 | −129.87530 | −0.025 | 0.0017 |
| VASP | r2scan+rvv10 (spin) | 600 | Fe2I4 | 36.615 | 6 | −129.87542 | 0.017 | 0.0024 |
| VASP | r2scan+rvv10 | 500 | Fe2I4 | 36.615 | 8 | −125.09241 |  | 1.5172 |
| VASP | r2scan+rvv10 (spin) | 500 | Fe2I4 | 36.615 | 8 | −129.78025 |  | 0.0238 |
| VASP | r2scan+rvv10 (spin) | 500 | Fe2I4 | 36.615 | 8 | −129.34293 |  | 0.2015 |
| VASP | r2scan+rvv10 (spin) | 500 | Fe4I8 | 36.615 | 8 | −259.59832 |  | 0.0259 |
| VASP | r2scan+rvv10 (spin) | 500 | Fe2I4 | 36.615 | 12 | −129.78137 |  | 0.0242 |
| VASP | r2scan+rvv10 (spin) | 500 | Fe4I8 | 36.615 | 10 | −258.79277 |  | 0.6674 |
| VASP | r2scan+rvv10 (spin) | 500 | Fe2I4 | 36.615 | 11 | −129.77487 |  | 0.0197 |
| VASP | r2scan+rvv10 (spin) | 500 | Fe4I8 | 36.615 | 6 | −259.57668 |  | 0.0182 |
| VASP | r2scan+rvv10 (spin) | 500 | Fe2I4 | 36.615 | 8 | −129.77435 |  | 0.0204 |
| VASP | r2scan+rvv10 (spin) | 600 | Fe4I8 | 36.615 | 21 | −259.84224 | −0.107 | 0.0173 |
| VASP | r2scan+rvv10 (spin) | 500 | Fe2I4 | 43.465 | 15 | −129.62694 |  | 0.1186 |
| VASP | r2scan+rvv10 (spin) | 500 | Fe2I4 | 43.465 | 15 | −129.21997 |  | 0.0647 |
| VASP | r2scan+rvv10 (spin) | 500 | Fe4I8 | 43.465 | 18 | −258.47339 |  | 0.6695 |
| VASP | r2scan+rvv10 (spin) | 500 | Fe2I4 | 43.465 | 17 | −129.62748 |  | 0.1183 |
| VASP | r2scan+rvv10 (spin) | 500 | Ni1I2 | 31.645 | 10 | −62.00723 |  | 0.0360 |
| VASP | r2scan+rvv10 (spin) | 600 | Ni1I2 | 30.283 | 8 | −62.02016 | −0.007 | 0.0027 |
| VASP | r2scan+rvv10 (spin) | 600 | Ni1I2 | 29.534 | 10 | −62.05691 | 0.017 | 0.0041 |
| VASP | r2scan+rvv10 (spin) | 600 | Ni1I2 | 29.534 | 35 | −62.05721 | 0.094 | 0.0042 |
| VASP | r2scan+rvv10 | 500 | Ni1I2 | 29.534 | 16 | −61.14193 |  | 0.2919 |
| VASP | r2scan+rvv10 (spin) | 500 | Ni1I2 | 29.534 | 16 | −62.02269 |  | 0.0076 |
| VASP | r2scan+rvv10 (spin) | 500 | Ni2I4 | 29.534 | 20 | −123.99535 |  | 0.0315 |
| VASP | r2scan+rvv10 (spin) | 500 | Ni2I4 | 29.534 | 10 | −124.07181 |  | 0.0056 |
| VASP | r2scan+rvv10 (spin) | 500 | Ni1I2 | 29.534 | 20 | −62.02519 |  | 0.0069 |
| VASP | r2scan+rvv10 (spin) | 500 | Ni2I4 | 29.534 | 21 | −124.01363 |  | 0.0403 |
| VASP | r2scan+rvv10 (spin) | 600 | Ni2I4 | 29.534 | 20 | −124.13534 | 0.014 | 0.0090 |
| VASP | r2scan+rvv10 (spin) | 500 | Zn16I32 | 40.875 | 3 | −946.56998 |  | 0.0246 |
| VASP | r2scan+rvv10 | 600 | Zn16I32 | 37.110 | 3 | −947.02758 | 0.010 | 0.0021 |
| VASP | r2scan+rvv10 | 600 | Zn16I32 | 37.110 | 5 | −947.13273 | −0.061 | 0.0105 |
| VASP | r2scan+rvv10 (spin) | 500 | Ni1Cu8 | 11.267 | 9 | −96.87717 |  | 0.0149 |
| VASP | r2scan+rvv10 | 600 | Ni1Cu8 | 11.154 | 15 | −96.72740 | −0.068 | 0.0023 |
| VASP | r2scan+rvv10 (spin) | 500 | Ni1Cu8 | 11.154 | 42 | −96.73159 |  | 0.0155 |
| VASP | r2scan+rvv10 | 500 | Ni1Cu8 | 11.154 | 42 | −96.73159 |  | 0.0161 |
| VASP | r2scan+rvv10 | 600 | Ni1Cu8 | 11.154 | 78 | −96.68448 | −0.333 | 0.0117 |
| VASP | r2scan+rvv10 (spin) | 500 | Fe1Cu1I4 | 34.731 | 11 | −124.96190 |  | 0.0247 |
| VASP | r2scan+rvv10 (spin) | 600 | Fe1Cu1I4 | 35.197 | 11 | −125.02890 | 0.008 | 0.0031 |
| VASP | r2scan+rvv10 (spin) | 600 | Fe1Cu1I4 | 35.197 | 30 | −125.02997 | −0.012 | 0.0031 |
| VASP | r2scan+rvv10 | 500 | Fe1Cu1I4 | 35.197 | 13 | −122.32123 |  | 0.7733 |
| VASP | r2scan+rvv10 (spin) | 500 | Fe1Cu1I4 | 35.197 | 13 | −124.96422 |  | 0.0081 |
| VASP | r2scan+rvv10 (spin) | 500 | Fe2Cu2I8 | 35.197 | 14 | −249.92321 |  | 0.0215 |
| VASP | r2scan+rvv10 (spin) | 500 | Fe1Cu1I4 | 35.197 | 17 | −124.96393 |  | 0.0083 |
| VASP | r2scan+rvv10 (spin) | 500 | Fe2Cu2I8 | 35.197 | 10 | −249.96577 |  | 0.0190 |
| VASP | r2scan+rvv10 (spin) | 600 | Fe2Cu2I8 | 35.197 | 16 | −250.09652 | −0.078 | 0.0221 |
| VASP | r2scan+rvv10 (spin) | 500 | Cu7Ni1 | 11.281 | 8 | −86.03422 |  | 0.0000 |
| VASP | r2scan+rvv10 | 600 | Cu7Ni1 | 11.110 | 10 | −86.10028 | 0.060 | 0.0000 |
| VASP | r2scan+rvv10 (spin) | 500 | Cu7Ni1 | 11.110 | 20 | −86.17708 |  | 0.0000 |
| VASP | r2scan+rvv10 | 500 | Cu7Ni1 | 11.110 | 20 | −86.17708 |  | 0.0000 |
| VASP | r2scan+rvv10 | 600 | Cu7Ni1 | 11.110 | 29 | −86.15547 | 0.008 | 0.0000 |
| VASP | r2scan+rvv10 (spin) | 500 | Cu2Zn1I4 | 30.859 | 6 | −129.64862 |  | 0.0355 |
| VASP | r2scan+rvv10 | 600 | Cu2Zn1I4 | 30.667 | 5 | −129.56272 | −0.017 | 0.0031 |
| VASP | r2scan+rvv10 | 600 | Cu2Zn1I4 | 30.667 | 18 | −129.66601 | −0.226 | 0.0285 |
| VASP | r2scan+rvv10 (spin) | 500 | Ni1I2 | 30.464 | 12 | −62.01388 |  | 0.0342 |
| VASP | r2scan+rvv10 (spin) | 600 | Ni1I2 | 29.990 | 7 | −62.04809 | 0.001 | 0.0044 |
| VASP | r2scan+rvv10 | 500 | Ni1I2 | 29.990 | 12 | −61.15229 |  | 0.3472 |
| VASP | r2scan+rvv10 (spin) | 500 | Ni1I2 | 29.990 | 12 | −62.01650 |  | 0.0013 |
| VASP | r2scan+rvv10 (spin) | 500 | Ni2I4 | 29.990 | 13 | −123.99461 |  | 0.0367 |
| VASP | r2scan+rvv10 (spin) | 500 | Ni1I2 | 29.990 | 14 | −62.02180 |  | 0.0001 |
| VASP | r2scan+rvv10 (spin) | 500 | Ni2I4 | 29.990 | 7 | −124.05847 |  | 0.0094 |
| VASP | r2scan+rvv10 (spin) | 500 | Ni2I4 | 29.990 | 16 | −123.99955 |  | 0.0408 |
| VASP | r2scan+rvv10 (spin) | 600 | Ni2I4 | 29.990 | 19 | −124.12655 | −0.175 | 0.0134 |
